# A molecule's splitting by DFT for S1: BaTi4Ge8

Its self-consistent runs, the preliminary ones and those for corrections included. Energies and band edges depend on the cutoff and k-points, and different programs and functionals share no zero. A gap that is reported also takes in k-points off these meshes
| Program | Functional | Cutoff (eV) | Cell | Å³/atom | k-points | Energy (eV) | Band edges on its mesh (eV) | Pressure (GPa) | Largest force (eV/Å) |
| --- | --- | --- | --- | --- | --- | --- | --- | --- | --- |
| Our DFT code | r2scan | 500 | Ba2Ti8Ge16 | 18.459 | 12 | −100822.42898 |  | 1.024 | 0.1283 |
| Our DFT code | r2scan | 500 | Ba2Ti8Ge16 | 18.675 | 27 | −100822.43481 |  | 0.004 | 0.0054 |
| Our DFT code | r2scan | 500 | Ba2Ti8Ge16 | 18.675 | 64 | −100822.44034 |  | 0.007 | 0.0270 |
| Our DFT code | r2scan | 500 | Ba2Ge16Ti8 | 33.489 | 18 | −100820.53499 |  | −0.008 | 0.1002 |
| Our DFT code | r2scan | 500 | Ba2Ge16Ti8 | 33.489 | 18 | −100820.53420 |  | −0.037 | 0.0877 |
| Our DFT code | r2scan | 500 | Ba2Ge16Ti8 | 33.489 | 18 | −100820.53450 |  | −0.031 | 0.1001 |
| Our DFT code | r2scan | 500 | H2 | 975.000 | 1 | −31.89127 | −10.8019 0.0807 | 0.000 | 0.0089 |
| Our DFT code | r2scan | 500 | Ba4Ge32Ti16H2 | 32.248 | 10 | −201672.50904 |  | −0.044 | 0.2237 |
| Our DFT code | r2scan | 500 | Ba4Ge32Ti16 | 33.489 | 7 | −201641.09129 |  | −0.035 | 0.1094 |
| Our DFT code | r2scan | 500 | Ba4Ge32Ti16H2 | 32.248 | 10 | −201672.34711 |  | −0.014 | 0.3812 |
| Our DFT code | r2scan | 500 | Ba4Ge32Ti16 | 33.489 | 7 | −201641.08880 |  | −0.040 | 0.0970 |
| Our DFT code | r2scan | 500 | Ba4Ge32Ti16H2 | 32.248 | 10 | −201672.51430 |  | −0.055 | 0.2205 |
| Our DFT code | r2scan | 500 | Ba4Ge32Ti16H2 | 32.248 | 10 | −201672.53070 |  | −0.044 | 0.2672 |
| Our DFT code | r2scan | 500 | Ba4Ge32Ti16H2 | 32.248 | 10 | −201672.54865 |  | −0.028 | 0.3103 |
| Our DFT code | r2scan | 500 | Ba4Ge32Ti16H2 | 32.248 | 10 | −201672.63327 |  | −0.031 | 0.4308 |
| Our DFT code | r2scan | 500 | Ba4Ge32Ti16H2 | 32.248 | 10 | −201672.68194 |  | −0.064 | 0.4476 |
| Our DFT code | r2scan | 500 | Ba4Ge32Ti16H2 | 32.248 | 10 | −201672.69557 |  | −0.088 | 0.4153 |
| Our DFT code | r2scan | 500 | Ba4Ge32Ti16H2 | 32.248 | 10 | −201673.00328 |  | −0.041 | 0.1095 |
| Our DFT code | r2scan | 500 | Ba4Ge32Ti16H2 | 32.248 | 10 | −201673.00455 |  | −0.080 | 0.2055 |
| Our DFT code | r2scan | 500 | Ba4Ge32Ti16H2 | 32.248 | 10 | −201673.01355 |  | −0.087 | 0.2709 |
| Our DFT code | r2scan | 500 | Ba4Ge32Ti16H2 | 32.248 | 10 | −201673.02214 |  | −0.088 | 0.2985 |
| Our DFT code | r2scan | 500 | Ba4Ge32Ti16H2 | 32.248 | 10 | −201673.03332 |  | −0.086 | 0.3236 |
| Our DFT code | r2scan | 500 | Ba4Ge32Ti16H2 | 32.248 | 10 | −201673.04574 |  | −0.090 | 0.3733 |
| Our DFT code | r2scan | 500 | Ba4Ge32Ti16H2 | 32.248 | 10 | −201673.06084 |  | −0.095 | 0.3109 |
| Our DFT code | r2scan | 500 | Ba4Ge32Ti16H2 | 32.248 | 10 | −201673.04591 |  | −0.081 | 0.2822 |
| Our DFT code | r2scan | 500 | Ba4Ge32Ti16H2 | 32.248 | 10 | −201673.04734 |  | −0.070 | 0.2861 |
| Our DFT code | r2scan | 500 | Ba4Ge32Ti16H2 | 32.248 | 7 | −201673.05313 |  | −0.073 | 0.2663 |
| Our DFT code | r2scan | 500 | Ba4Ge32Ti16H2 | 32.248 | 10 | −201673.03511 |  | −0.067 | 0.2860 |
| Our DFT code | r2scan | 500 | Ba4Ge32Ti16H2 | 32.248 | 10 | −201673.01690 |  | −0.055 | 0.2047 |
| Our DFT code | r2scan | 500 | Ba4Ge32Ti16H2 | 32.248 | 10 | −201672.99584 |  | −0.054 | 0.2492 |
| Our DFT code | r2scan | 500 | Ba4Ge32Ti16H2 | 32.248 | 10 | −201673.04636 |  | −0.055 | 0.3251 |
| Our DFT code | r2scan | 500 | Ba4Ge32Ti16H2 | 32.248 | 7 | −201673.08240 |  | −0.049 | 0.1100 |
| Our DFT code | r2scan | 500 | Ba4Ge32Ti16H2 | 32.248 | 10 | −201673.05158 |  | −0.045 | 0.1095 |
| Our DFT code | r2scan | 500 | Ba4Ge32Ti16H2 | 32.248 | 7 | −201672.71333 |  | −0.065 | 0.3230 |
| Our DFT code | r2scan | 500 | Ba4Ge32Ti16H2 | 32.248 | 20 | −201672.50564 |  | −0.053 | 0.2189 |
| Our DFT code | r2scan | 500 | Ba4Ge32Ti16 | 33.489 | 13 | −201641.10579 |  | −0.038 | 0.0938 |
| Our DFT code | r2scan | 500 | Ba4Ge32Ti16H2 | 32.248 | 13 | −201673.08671 |  | −0.050 | 0.0941 |
| Our DFT code | r2scan | 500 | Ba4Ge32Ti16H2 | 32.248 | 13 | −201672.70794 |  | −0.064 | 0.3138 |
